# More states and competing phases in DFT: Cs15Na3Nb2V2AsPO24

DFT here is VASP in r²SCAN+rVV10.

Cs3AsO3, as DFT relaxed it:
P213; a 8.910, b 8.910, c 8.910, α 90.0, β 90.0, γ 90.0
Cs 4a 0.273 0.727 0.227
Cs 4a 0.482 0.982 0.518
Cs 4a 0.769 0.231 0.731
As 4a 0.498 0.498 0.498
O 12b 0.467 0.005 0.197
Cs has 3 or 6 O at 2.87–3.17 Å; As has 3 O at 1.77 Å.

The relaxation of Cs3AsO3 on the coarser k-mesh, printed by the script:
step   energy/eV  volume/Å³  force/(eV/Å)  pressure/GPa  cycles
   1  -490.05508    737.445        0.2014        -0.668       9
   2   -490.1144    722.794        0.2098        -0.238      13
   3   -490.1429    707.364         0.019         0.068      12

VASP's OSZICAR for Cs3AsO3, on the final 3×3×3 k-mesh:
       N       E                     dE             d eps       ncg     rms          rms(c)
DAV:   1    -0.490249452452E+03   -0.49025E+03   -0.79637E+00  1508   0.166E+01    0.507E+00
DAV:   2    -0.490155074703E+03    0.94378E-01   -0.75061E-01  1872   0.515E+00    0.292E+00
DAV:   3    -0.490157541338E+03   -0.24666E-02   -0.90048E-02  1604   0.120E+00    0.144E+00
DAV:   4    -0.490158146014E+03   -0.60468E-03   -0.31612E-02  1952   0.806E-01    0.531E-01
DAV:   5    -0.490157257656E+03    0.88836E-03   -0.75773E-03  1824   0.474E-01    0.319E-01
DAV:   6    -0.490157398730E+03   -0.14107E-03   -0.98207E-04  1920   0.195E-01    0.107E-01
DAV:   7    -0.490157339189E+03    0.59540E-04   -0.47358E-04  1888   0.113E-01    0.214E-02
DAV:   8    -0.490157336683E+03    0.25059E-05   -0.34141E-05  1200   0.251E-02
   1 F= -.49015734E+03 E0= -.49015734E+03  d E =-.155089E-28

CsAs, as DFT relaxed it:
P21/c; a 7.200, b 6.646, c 13.518, α 90.0, β 112.8, γ 90.0
Cs 4e 0.802 0.609 0.662
Cs 4e 0.758 0.338 0.974
As 4e 0.646 0.105 0.720
As 4e 0.643 0.841 0.852
Cs has 6 neighbours at 3.84–4.58 Å; As has 9 neighbours at 2.48–4.23 Å.

The relaxation of CsAs on the coarser k-mesh, printed by the script:
step   energy/eV  volume/Å³  force/(eV/Å)  pressure/GPa  cycles
   1  -334.24275    627.885        0.1301        -0.639      13
   2  -334.28931      615.4        0.1245          -0.4      10
   3  -334.32983     599.52        0.0491        -0.022      13
   4  -334.33186    597.305        0.0105         -0.04      12
   5  -334.33197    596.207        0.0069         0.018      12

VASP's OSZICAR for CsAs, on the final 4×3×2 k-mesh:
       N       E                     dE             d eps       ncg     rms          rms(c)
DAV:   1    -0.334369126049E+03   -0.33437E+03   -0.55019E+00  3370   0.174E+01    0.543E+00
DAV:   2    -0.334361905358E+03    0.72207E-02   -0.34787E-01  3608   0.373E+00    0.312E+00
DAV:   3    -0.334348854725E+03    0.13051E-01   -0.12434E-01  3984   0.517E+00    0.685E-01
DAV:   4    -0.334349379325E+03   -0.52460E-03   -0.29679E-02  3928   0.521E+00    0.370E-01
DAV:   5    -0.334353337415E+03   -0.39581E-02   -0.38161E-02  3312   0.146E+00    0.120E-01
DAV:   6    -0.334353826240E+03   -0.48882E-03   -0.92868E-03  3664   0.220E+00    0.693E-02
DAV:   7    -0.334353937781E+03   -0.11154E-03   -0.16909E-03  3392   0.503E-01    0.251E-02
DAV:   8    -0.334354007573E+03   -0.69792E-04   -0.80839E-04  3488   0.188E-01    0.122E-02
DAV:   9    -0.334354018480E+03   -0.10907E-04   -0.12061E-04  2928   0.936E-02    0.534E-03
DAV:  10    -0.334354047273E+03   -0.28793E-04   -0.28943E-04  2336   0.631E-02    0.478E-03
DAV:  11    -0.334354053144E+03   -0.58715E-05   -0.59217E-05  2112   0.421E-02    0.609E-03
DAV:  12    -0.334354055145E+03   -0.20002E-05   -0.71103E-07  1632   0.488E-02
   1 F= -.33435406E+03 E0= -.33435406E+03  d E =-.271160E-15

Cs5As4, as DFT relaxed it:
P-1; a 5.950, b 6.694, c 9.957, α 82.8, β 72.6, γ 63.6
Cs 2i 0.193 0.172 0.443
Cs 2i 0.100 0.639 0.160
Cs 1d 0.500 0.000 0.000
As 2i 0.531 0.562 0.376
As 2i 0.768 0.244 0.219
Cs has 6 to 8 neighbours at 3.78–4.56 Å; As has 9 or 10 neighbours at 2.41–4.08 Å.

The relaxation of Cs5As4 on the coarser k-mesh, printed by the script:
step   energy/eV  volume/Å³  force/(eV/Å)  pressure/GPa  cycles
   1  -193.94526    364.038        0.1745         -0.47      19
   2  -193.96698    356.787        0.1769        -0.152      12
   3  -193.99459     350.15        0.0577        -0.027      14
   4  -194.01169    344.598        0.0887         0.062      14
   5  -194.02482    339.596        0.1513         0.087      13
   6  -194.02853    335.249        0.0978         0.173      15
   7   -194.0317    339.213        0.0309         0.052      15
   8  -194.03343    339.895        0.0357        -0.038      13
   9  -194.03364    339.078        0.0149        -0.005      13

VASP's OSZICAR for Cs5As4, on the final 7×6×4 k-mesh:
       N       E                     dE             d eps       ncg     rms          rms(c)
DAV:   1     0.160642554595E+04    0.16064E+04   -0.41897E+04 36668   0.534E+03
DAV:   2     0.170840033695E+03   -0.14356E+04   -0.13663E+04 25264   0.161E+03
DAV:   3    -0.167070224438E+03   -0.33791E+03   -0.32709E+03 27776   0.293E+02
DAV:   4    -0.210519479692E+03   -0.43449E+02   -0.42993E+02 29236   0.114E+02
DAV:   5    -0.212507475414E+03   -0.19880E+01   -0.19806E+01 29192   0.267E+01
DAV:   6    -0.212597521507E+03   -0.90046E-01   -0.89986E-01 34128   0.536E+00    0.124E+01
DAV:   7    -0.195685115161E+03    0.16912E+02   -0.21267E+00 26496   0.193E+01    0.117E+01
DAV:   8    -0.193945650517E+03    0.17395E+01   -0.11353E+01 30688   0.154E+01    0.703E+00
DAV:   9    -0.194023849707E+03   -0.78199E-01   -0.22662E+00 28892   0.750E+00    0.610E+00
DAV:  10    -0.194042868414E+03   -0.19019E-01   -0.44347E-01 30248   0.500E+00    0.798E-01
DAV:  11    -0.194040310002E+03    0.25584E-02   -0.14805E-01 31736   0.510E+00    0.888E-01
DAV:  12    -0.194039701270E+03    0.60873E-03   -0.38081E-02 32336   0.115E+00    0.317E-01
DAV:  13    -0.194038646482E+03    0.10548E-02   -0.97914E-03 32560   0.639E-01    0.168E-01
DAV:  14    -0.194039303691E+03   -0.65721E-03   -0.27323E-03 27744   0.329E-01    0.123E-01
DAV:  15    -0.194039722331E+03   -0.41864E-03   -0.15461E-03 26608   0.177E-01    0.969E-02
DAV:  16    -0.194040032408E+03   -0.31008E-03   -0.11833E-03 28256   0.143E-01    0.387E-02
DAV:  17    -0.194040224379E+03   -0.19197E-03   -0.52777E-04 27536   0.110E-01    0.281E-02
DAV:  18    -0.194040309036E+03   -0.84657E-04   -0.19048E-04 28408   0.700E-02    0.251E-02
DAV:  19    -0.194040385748E+03   -0.76712E-04   -0.20929E-04 23992   0.526E-02    0.154E-02
DAV:  20    -0.194040424474E+03   -0.38726E-04   -0.12958E-04 27424   0.428E-02    0.867E-03
DAV:  21    -0.194040439942E+03   -0.15468E-04   -0.40146E-05 25944   0.267E-02    0.581E-03
DAV:  22    -0.194040443620E+03   -0.36781E-05   -0.73787E-06 22224   0.215E-02    0.331E-03
DAV:  23    -0.194040443465E+03    0.15493E-06   -0.15030E-06 13736   0.763E-03
   1 F= -.19404044E+03 E0= -.19403262E+03  d E =-.156472E-01  mag=     0.7142

Na3NbO4, as DFT relaxed it:
C2/m; a 11.013, b 12.874, c 5.674, α 90.0, β 109.3, γ 90.0
Na 4e 0.250 0.750 0.000
Na 4h 0.500 0.759 0.500
Na 2c 0.000 0.000 0.500
Na 8j 0.753 0.127 0.479
Na 4g 0.500 0.124 0.000
Na 2d 0.500 0.000 0.500
Nb 4i 0.262 0.000 0.029
Nb 4g 0.500 0.634 0.000
O 8j 0.355 0.891 0.232
O 8j 0.880 0.112 0.194
O 4i 0.653 0.000 0.209
O 8j 0.395 0.730 0.774
O 4i 0.887 0.000 0.800
Na has 6 O at 2.26–2.72 Å; Nb has 6 O at 1.88–2.21 Å.

The relaxation of Na3NbO4 on the coarser k-mesh, printed by the script:
step   energy/eV  volume/Å³  force/(eV/Å)  pressure/GPa  cycles
   1  -315.04411    386.419           0.1          -1.3      13
   2  -315.07343    378.742        0.0961         0.276      10
   3  -315.07822     379.63         0.025         0.118      19

VASP's OSZICAR for Na3NbO4, on the final 5×3×3 k-mesh:
       N       E                     dE             d eps       ncg     rms          rms(c)
DAV:   1    -0.315264671481E+03   -0.31526E+03   -0.66460E+00  5944   0.153E+01    0.312E+01
DAV:   2    -0.315093043478E+03    0.17163E+00   -0.51956E-01  6824   0.587E+00    0.156E+01
DAV:   3    -0.315090135651E+03    0.29078E-02   -0.18583E-01  7584   0.282E+00    0.622E+00
DAV:   4    -0.315081998431E+03    0.81372E-02   -0.31019E-02  7472   0.129E+00    0.215E+00
DAV:   5    -0.315081716090E+03    0.28234E-03   -0.54472E-03  7492   0.348E-01    0.383E-01
DAV:   6    -0.315080083238E+03    0.16329E-02   -0.17949E-03  7368   0.318E-01    0.597E-01
DAV:   7    -0.315079946969E+03    0.13627E-03   -0.21635E-04  7104   0.150E-01    0.556E-02
DAV:   8    -0.315079800023E+03    0.14695E-03   -0.59217E-05  6152   0.320E-02    0.417E-02
DAV:   9    -0.315079746677E+03    0.53346E-04   -0.80814E-06  3456   0.324E-02    0.142E-02
DAV:  10    -0.315079731929E+03    0.14748E-04   -0.43669E-06  3304   0.127E-02    0.885E-03
DAV:  11    -0.315079725876E+03    0.60528E-05   -0.16164E-06  3072   0.924E-03
   1 F= -.31507973E+03 E0= -.31507973E+03  d E =-.320630E-24
